# A swap for LaZnPbBr7: La2CeZn3Pb3Br21

Its self-consistent runs, the preliminary ones and those for corrections included. Energies and band edges depend on the cutoff and k-points, and different programs and functionals share no zero. A gap that is reported also takes in k-points off these meshes
| Program | Functional | Cutoff (eV) | Cell | Å³/atom | k-points | Energy (eV) | Band edges on its mesh (eV) | Pressure (GPa) | Largest force (eV/Å) |
| --- | --- | --- | --- | --- | --- | --- | --- | --- | --- |
| Our DFT code | r2scan+rvv10 | 500 | Pb2La2Zn2Br14 | 30.791 | 6 | −82120.34492 | 3.4712 7.0893 | −0.076 | 0.0098 |
| Our DFT code | r2scan+rvv10 | 500 | Pb2La2Zn2Br14 | 30.698 | 6 | −82120.34548 | 3.5102 7.1248 | 0.005 | 0.0051 |
| Our DFT code | r2scan+rvv10 | 500 | Pb2La2Zn2Br14 | 30.698 | 21 | −82120.34568 | 3.5102 7.1208 | 0.005 | 0.0050 |
| Our DFT code | r2scan+rvv10 | 500 | Pb6La6Zn6Br42 | 30.698 | 4 | −246360.74976 | 3.5080 6.9920 | −0.024 | 0.0222 |
| Our DFT code | r2scan+rvv10 (spin) | 500 | Pb6La6Zn6Br42 | 30.698 | 4 | −246360.74976 | 3.5080 6.9920 | −0.023 | 0.0221 |
| Our DFT code | r2scan+rvv10 | 500 | Pb6La6Zn6Br42 | 30.698 | 4 | −246360.72593 | 3.4794 6.9527 | −0.009 | 0.0174 |
| Our DFT code | r2scan+rvv10 (spin) | 500 | Pb6La6Zn6Br42 | 30.698 | 4 | −246360.72593 | 3.4794 6.9528 | −0.009 | 0.0174 |
| Our DFT code | r2scan+rvv10 (spin) | 500 | Pb6La6Zn6Br42 | 30.698 | 4 | −246360.72593 | 3.4794 6.9527 | −0.009 | 0.0174 |
| Our DFT code | r2scan+rvv10 | 500 | Pb6La6Zn6Br42 | 30.698 | 4 | −246360.72402 | 3.5216 6.9363 | −0.020 | 0.0197 |
| Our DFT code | r2scan+rvv10 (spin) | 500 | Pb6La6Zn6Br42 | 30.698 | 4 | −246360.72402 | 3.5216 6.9363 | −0.020 | 0.0197 |
| Our DFT code | r2scan+rvv10 | 500 | Pb2La2Zn2Br14 | 30.698 | 19 | −82120.34568 | 3.5102 7.1208 | 0.005 | 0.0050 |
| Our DFT code | r2scan+rvv10 | 500 | Pb2La2Zn2Br14 | 30.698 | 6 | −82120.34548 | 3.5102 7.1248 |  |  |
| Our DFT code | r2scan+rvv10 | 500 | Pb2La2Zn2Br14 | 30.698 | 10 | −82120.34566 | 3.5102 7.1208 | 0.005 | 0.0052 |
| Our DFT code | r2scan+rvv10 | 500 | Pb6La6Zn6Br42 | 30.698 | 7 | −246360.75001 | 3.5080 6.9917 | −0.024 | 0.0221 |
| Our DFT code | r2scan+rvv10 | 500 | Pb6La6Zn6Br42 | 30.698 | 7 | −246360.72611 | 3.4841 6.9524 | −0.009 | 0.0173 |
| Our DFT code | r2scan+rvv10 | 500 | Pb6La6Zn6Br42 | 30.698 | 7 | −246360.72412 | 3.5218 6.9363 | −0.020 | 0.0199 |
| Our DFT code | r2scan+rvv10 | 500 | Pb6La6Zn6Br42 | 30.698 | 4 | −246361.03692 | 3.5104 7.1203 | −0.000 | 0.0058 |
